# A search for the first reaction for F1-1: Na9CaCu9Hg6Pd2Br36

Its self-consistent runs, the preliminary ones and those for corrections included. Energies and band edges depend on the cutoff and k-points, and different programs and functionals share no zero
| Program | Functional | Cutoff (eV) | Cell | Å³/atom | k-points | Energy (eV) | Pressure (GPa) | Largest force (eV/Å) |
| --- | --- | --- | --- | --- | --- | --- | --- | --- |
| VASP | r2scan+rvv10 (spin) | 500 | Br4Cu3 | 24.373 | 6 | −86.81515 |  | 0.0419 |
| VASP | r2scan+rvv10 | 600 | Br4Cu3 | 23.673 | 8 | −86.79821 | 0.002 | 0.0011 |
| VASP | r2scan+rvv10 (spin) | 500 | Br4Cu3 | 23.673 | 10 | −86.76819 |  | 0.0186 |
| VASP | r2scan+rvv10 | 500 | Br4Cu3 | 23.673 | 10 | −86.76499 |  | 0.0056 |
| VASP | r2scan+rvv10 (spin) | 500 | Br4Cu3 | 23.673 | 18 | −86.76785 |  | 0.0176 |
| VASP | r2scan+rvv10 (spin) | 500 | Br8Cu6 | 23.673 | 13 | −173.54582 |  | 0.0093 |
| VASP | r2scan+rvv10 | 500 | Br4Cu3 | 23.673 | 14 | −86.76822 |  | 0.0040 |
| VASP | r2scan+rvv10 (spin) | 600 | Br4Cu3 | 23.673 | 20 | −86.77556 | 0.049 | 0.0066 |
| VASP | r2scan+rvv10 (spin) | 600 | Br4Cu3 | 23.673 | 20 | −86.77556 | 0.066 | 0.0067 |
| VASP | r2scan+rvv10 (spin) | 500 | Hg2Br4 | 34.572 | 9 | −152.83681 |  | 0.0221 |
| VASP | r2scan+rvv10 | 600 | Hg2Br4 | 32.119 | 7 | −152.87808 | 0.015 | 0.0023 |
| VASP | r2scan+rvv10 | 600 | Hg2Br4 | 32.093 | 7 | −152.87812 | 0.001 | 0.0008 |
| VASP | r2scan+rvv10 | 600 | Hg2Br4 | 32.093 | 32 | −152.90248 | −0.039 | 0.0151 |
| VASP | r2scan+rvv10 (spin) | 500 | Na1Br1 | 26.321 | 10 | −19.96829 |  | 0.0000 |
| VASP | r2scan+rvv10 | 600 | Na1Br1 | 25.461 | 8 | −19.97009 | 0.025 | 0.0000 |
| VASP | r2scan+rvv10 | 600 | Na1Br1 | 25.461 | 20 | −19.97332 | 0.043 | 0.0000 |
| VASP | r2scan+rvv10 (spin) | 500 | Pd4Br8 | 29.590 | 8 | −193.35502 |  | 0.1436 |
| VASP | r2scan+rvv10 | 600 | Pd4Br8 | 26.268 | 6 | −193.61720 | −0.023 | 0.0085 |
| VASP | r2scan+rvv10 | 600 | Pd4Br8 | 25.935 | 6 | −193.64694 | 0.055 | 0.0117 |
| VASP | r2scan+rvv10 | 600 | Pd4Br8 | 25.935 | 24 | −193.62685 | 0.113 | 0.0364 |
| VASP | r2scan+rvv10 (spin) | 500 | Hg3Pd5 | 16.907 | 14 | −253.15297 |  | 0.0484 |
| VASP | r2scan+rvv10 | 600 | Hg3Pd5 | 16.620 | 16 | −253.24622 | 0.018 | 0.0045 |
| VASP | r2scan+rvv10 (spin) | 500 | Hg3Pd5 | 16.620 | 39 | −253.19622 |  | 0.0222 |
| VASP | r2scan+rvv10 | 500 | Hg3Pd5 | 16.620 | 39 | −253.19622 |  | 0.0191 |
| VASP | r2scan+rvv10 | 600 | Hg3Pd5 | 16.620 | 64 | −253.26907 | −0.194 | 0.0175 |
| VASP | r2scan+rvv10 (spin) | 500 | Na6Ca1Br8 | 28.276 | 3 | −164.50874 |  | 0.0333 |
| VASP | r2scan+rvv10 | 600 | Na6Ca1Br8 | 27.272 | 3 | −164.52958 | 0.038 | 0.0033 |
| VASP | r2scan+rvv10 | 600 | Na6Ca1Br8 | 27.272 | 8 | −164.55187 | 0.036 | 0.0058 |
| VASP | r2scan+rvv10 (spin) | 500 | Hg2Br2 | 32.051 | 9 | −125.42944 |  | 0.0272 |
| VASP | r2scan+rvv10 | 600 | Hg2Br2 | 30.108 | 8 | −125.47382 | −0.032 | 0.0014 |
| VASP | r2scan+rvv10 | 600 | Hg2Br2 | 30.108 | 27 | −125.48455 | 0.007 | 0.0248 |
| VASP | r2scan+rvv10 (spin) | 500 | Hg6Pd8 | 17.272 | 8 | −463.79776 |  | 0.0862 |
| VASP | r2scan+rvv10 | 600 | Hg6Pd8 | 16.925 | 11 | −463.90922 | 0.019 | 0.0070 |
| VASP | r2scan+rvv10 (spin) | 500 | Hg6Pd8 | 16.925 | 22 | −463.81425 |  | 0.0228 |
| VASP | r2scan+rvv10 | 500 | Hg6Pd8 | 16.925 | 22 | −463.81426 |  | 0.0228 |
| VASP | r2scan+rvv10 | 600 | Hg6Pd8 | 16.925 | 46 | −463.91299 | −0.047 | 0.0304 |
| VASP | r2scan+rvv10 | 600 | Hg6Pd8 | 16.896 | 46 | −463.93830 | 0.044 | 0.0060 |
| VASP | r2scan+rvv10 (spin) | 500 | Ca1Na2Br4 | 30.550 | 11 | −84.62855 |  | 0.0292 |
| VASP | r2scan+rvv10 | 600 | Ca1Na2Br4 | 29.218 | 8 | −84.64713 | 0.040 | 0.0013 |
| VASP | r2scan+rvv10 | 600 | Ca1Na2Br4 | 29.218 | 24 | −84.65698 | 0.032 | 0.0034 |
| VASP | r2scan+rvv10 (spin) | 500 | Ca2Br4 | 33.044 | 10 | −89.39726 |  | 0.0088 |
| VASP | r2scan+rvv10 | 600 | Ca2Br4 | 32.119 | 9 | −89.41488 | 0.013 | 0.0070 |
| VASP | r2scan+rvv10 | 600 | Ca2Br4 | 32.119 | 30 | −89.42229 | 0.006 | 0.0086 |
| VASP | r2scan+rvv10 (spin) | 500 | Cu4Br4 | 26.969 | 8 | −97.07537 |  | 0.1746 |
| VASP | r2scan+rvv10 | 600 | Cu4Br4 | 24.222 | 8 | −97.15134 | 0.022 | 0.0049 |
| VASP | r2scan+rvv10 | 600 | Cu4Br4 | 24.191 | 8 | −97.15172 | 0.004 | 0.0036 |
| VASP | r2scan+rvv10 | 600 | Cu4Br4 | 24.191 | 34 | −97.15339 | −0.065 | 0.0045 |
| VASP | r2scan+rvv10 | 600 | Cu4Br4 | 24.191 | 24 | −97.15335 | −0.057 | 0.0045 |
| VASP | r2scan+rvv10 (spin) | 500 | Br3Cu2 | 25.634 | 15 | −62.24833 |  | 0.0645 |
| VASP | r2scan+rvv10 | 600 | Br3Cu2 | 24.327 | 19 | −62.25637 | 0.004 | 0.0127 |
| VASP | r2scan+rvv10 (spin) | 500 | Br3Cu2 | 24.327 | 26 | −62.25817 |  | 0.0196 |
| VASP | r2scan+rvv10 | 500 | Br3Cu2 | 24.327 | 26 | −62.24732 |  | 0.0163 |
| VASP | r2scan+rvv10 (spin) | 500 | Br3Cu2 | 24.327 | 26 | −62.24732 |  | 0.0152 |
| VASP | r2scan+rvv10 (spin) | 500 | Br6Cu4 | 24.327 | 24 | −124.51772 |  | 0.0254 |
| VASP | r2scan+rvv10 | 500 | Br3Cu2 | 24.327 | 30 | −62.25774 |  | 0.0250 |
| VASP | r2scan+rvv10 (spin) | 600 | Br3Cu2 | 24.327 | 77 | −62.25594 | 0.063 | 0.0241 |
| VASP | r2scan+rvv10 (spin) | 500 | Cu1Pd1 | 13.234 | 19 | −31.80326 |  | 0.0000 |
| VASP | r2scan+rvv10 | 600 | Cu1Pd1 | 13.066 | 40 | −31.85589 | 0.115 | 0.0000 |
| VASP | r2scan+rvv10 (spin) | 500 | Cu1Pd1 | 13.066 | 70 | −31.84622 |  | 0.0000 |
| VASP | r2scan+rvv10 | 500 | Cu1Pd1 | 13.066 | 70 | −31.84622 |  | 0.0000 |
| VASP | r2scan+rvv10 | 600 | Cu1Pd1 | 13.066 | 168 | −31.85697 | 0.008 | 0.0000 |
